# Optical properties: SrCoCu3O4, polymorph S185

The nominal charges in SrCoCu3O4 are Sr +2, Co +3, Cu +1 and O -2.

Optical properties of SrCoCu3O4 in polymorph S185
Structure: S185 (P1), 18 atoms
Spins: parallel, the lowest order found in this cell; U − J: Co 4 eV, as calculated in VASP for this composition, chosen within the range tried to match half of HSE06's gap
Method: independent electrons in r²SCAN+rVV10+U, shifted by 0.67 eV to HSE06's gap
Left out: excitons, local fields (not in the ±; a field response has them), transitions that need a phonon, spin–orbit coupling in the spectrum, bands over 25 eV up, transitions within an open shell


VASP, static dielectric tensor before the shift
     E(ev)        X           Y           Z          XY          YZ          ZX
    0.000000    6.653469    6.629269    6.733410    0.270053    0.349486   -0.101621

VASP, HSE06's levels at the band edges (eV)
 spin component 2
 k-point     7 :       0.0000    0.5000    0.5000
  band No.  band energies     occupation
     79       2.5590      1.00000
     80       2.9658      1.00000
     81       4.4502      0.00000
     82       4.7255      0.00000
 spin component 2
 k-point     9 :       0.2500    0.5000    0.5000
  band No.  band energies     occupation
     79       2.6788      1.00000
     80       2.8721      1.00000
     81       4.4342      0.00000
     82       4.6476      0.00000

Direct transitions in r²SCAN+rVV10+U, with oscillator strengths f along x, y, z
lowest: 0.828 eV at (0, 0.5, 0.5) in spin 2, (Cu d 70% and O p 18%) → (Co d 68%, O p 13% and Cu d 10%), f = 0.0091, 0.1090, 0.1790

First and highest prominent peaks of the mean ε₂ below 11 eV
2.46 eV: 3.74, Cu d → Co d 51% and O p → Co d 11%
4.80 eV: 4.63, Cu d → O p 19% and Cu d → Cu d 19%

Gap within each spin, in r²SCAN+U and in HSE06, both at 500 eV on a 2×2×2 mesh plus the band edges' points, with no rVV10 (eV)
spin 1: 1.71, 2.84
spin 2: 0.77, 1.47
with every transition shifted by one spin's change, 1.13 eV: mean permittivity 5.26, mean index at 1064 nm 2.370

Colour of daylight after 10 µm (CIELAB)
after the shift: L* 0, a* 0, b* 0
with no shift: L* 0, a* 0, b* 0

Values (± is the change between k-meshes, and at least the last digit)
Gap in r²SCAN+rVV10+U (eV): 0.80
Gap in HSE06 (eV): 1.47 ± 0.11
Least direct gap after the shift (eV): 1.50 ± 0.11
Gap in HSE06 with r²SCAN+U's spin–orbit change (eV): 1.46 ± 0.11
Mean electronic permittivity after the shift: 5.70 ± 0.12
Most that the missing bands could add to it, by the sum rule: 0.84
Mean permittivity with no shift: 6.67
Mean index at 1064 nm: 2.524 ± 0.044
Birefringence at 1064 nm without local fields: 0.177 ± 0.015
Energy at which absorption first reaches 1 per µm (eV): 1.59 ± 0.11
Absorption 0.5 eV above the least direct gap (1/µm): 13.2 ± 1.1
Ideal solar efficiency of a 500 nm film (%): 28.2 ± 2.4
Solar limit of a perfect absorber with the same gap (%): 32.5 ± 1.5



Wall time and hardware
r²SCAN+rVV10+U, self-consistent (for the spectrum), in VASP at 600 eV, 18 atoms of S185 (P1), 36 k-points, 105 bands: 1545 s on 16 CPU cores (AMD EPYC)
r²SCAN+rVV10+U, dielectric function at the held density (for the spectrum), in VASP at 600 eV, 18 atoms of S185 (P1), 14 k-points, 176 bands: 246 s on 16 CPU cores (AMD EPYC)
r²SCAN+rVV10+U, dielectric function at the held density (for the spectrum), in VASP at 600 eV, 18 atoms of S185 (P1), 36 k-points, 176 bands: 654 s on 16 CPU cores (AMD EPYC)
r²SCAN+rVV10+U, dipoles at single k-points at the held density (for the spectrum), in VASP at 600 eV, 18 atoms of S185 (P1), 3 k-points, 128 bands: 61 s on 16 CPU cores (AMD EPYC)
r²SCAN+U, self-consistent (for HSE06's gap), in VASP at 500 eV, 18 atoms of S185 (P1), 8 k-points, 105 bands: 231 s on 16 CPU cores (AMD EPYC)
r²SCAN+U, continued with the band edges' points (for HSE06's gap), in VASP at 500 eV, 18 atoms of S185 (P1), 9 k-points, 106 bands: 97 s on 16 CPU cores (AMD EPYC)
HSE06, self-consistent from converged r²SCAN+U orbitals (for HSE06's gap), in VASP at 500 eV, 18 atoms of S185 (P1), 9 k-points, 96 bands: 1698 s on 16 CPU cores (AMD EPYC)
r²SCAN+U, self-consistent (for the error bar of HSE06's gap), in VASP at 500 eV, 18 atoms of S185 (P1), 2 k-points, 106 bands: 149 s on 16 CPU cores (AMD EPYC)
r²SCAN+U, continued with the band edges' points (for the error bar of HSE06's gap), in VASP at 500 eV, 18 atoms of S185 (P1), 4 k-points, 105 bands: 71 s on 16 CPU cores (AMD EPYC)
HSE06, self-consistent from converged r²SCAN+U orbitals (for the error bar of HSE06's gap), in VASP at 500 eV, 18 atoms of S185 (P1), 4 k-points, 96 bands: 236 s on 16 CPU cores (AMD EPYC)
r²SCAN+U, self-consistent (for the spin–orbit change), in VASP at 500 eV, 18 atoms of S185 (P1), 8 k-points, 105 bands: 224 s on 16 CPU cores (AMD EPYC)
r²SCAN+U, continued with the band edges' points (for the spin–orbit change), in VASP at 500 eV, 18 atoms of S185 (P1), 9 k-points, 106 bands: 102 s on 16 CPU cores (AMD EPYC)
Rough PBE+U steps, only to start the orbitals of spinors (for the spin–orbit change; the 2 starts that it took to settle the electrons), in VASP at 500 eV, 18 atoms of S185 (P1), 8 k-points, 210 bands: 180 s on 16 CPU cores (AMD EPYC)
r²SCAN+U with spin–orbit coupling, self-consistent (for the spin–orbit change; the 2 passes that it took to settle the electrons), in VASP at 500 eV, 18 atoms of S185 (P1), 8 k-points, 210 bands: 2697 s on 16 CPU cores (AMD EPYC)
r²SCAN+U with spin–orbit coupling, continued with the band edges' points (for the spin–orbit change), in VASP at 500 eV, 18 atoms of S185 (P1), 9 k-points, 210 bands: 164 s on 16 CPU cores (AMD EPYC)

Further known sources of error: the limited number of empty bands.
